# A search under pressure: In4TeCl16

DFT here is VASP in r²SCAN+rVV10.

S517 at 5 GPa, as DFT relaxed it:
C2; a 11.147, b 27.642, c 6.100, α 90.0, β 94.1, γ 90.0
In 2a 0.500 0.690 0.000
In 2b 0.000 0.000 0.500
In 2b 0.000 0.872 0.500
In 2b 0.500 0.759 0.500
In 2b 0.500 0.943 0.500
In 2a 0.500 0.563 0.000
In 2a 0.000 0.548 0.000
In 2a 0.500 0.866 0.000
Te 2b 0.000 0.625 0.500
Te 2a 0.000 0.795 0.000
Cl 4c 0.871 0.620 0.145
Cl 4c 0.640 0.750 0.825
Cl 4c 0.623 0.812 0.267
Cl 4c 0.625 0.997 0.758
Cl 4c 0.626 0.626 0.840
Cl 4c 0.873 0.738 0.153
Cl 4c 0.131 0.804 0.364
Cl 4c 0.129 0.870 0.847
Cl 4c 0.367 0.933 0.792
Cl 4c 0.126 0.682 0.353
Cl 4c 0.371 0.563 0.650
Cl 4c 0.126 0.997 0.856
Cl 4c 0.628 0.691 0.343
Cl 4c 0.853 0.556 0.696
Cl 4c 0.635 0.876 0.711
Cl 4c 0.130 0.935 0.354
In has 6 Cl at 2.40–2.66 Å; Te has 4 or 6 Cl at 2.33–2.73 Å.

VASP's OSZICAR for S517 at 5 GPa, and the stress from its OUTCAR, to which the script adds a correction for the finite basis (the Pulay stress):
       N       E                     dE             d eps       ncg     rms          rms(c)
DAV:   1    -0.462477764594E+03   -0.46248E+03   -0.10240E+01 11176   0.412E+01    0.514E+00
DAV:   2    -0.462379056292E+03    0.98708E-01   -0.14378E+00 12016   0.179E+01    0.844E+00
DAV:   3    -0.462398705859E+03   -0.19650E-01   -0.14767E-01 12160   0.323E+00    0.896E+00
DAV:   4    -0.462389394976E+03    0.93109E-02   -0.24919E-02 12184   0.158E+00    0.954E+00
DAV:   5    -0.462422297971E+03   -0.32903E-01   -0.33655E-01 11656   0.113E+01    0.155E+01
DAV:   6    -0.462458319157E+03   -0.36021E-01   -0.21242E-01 12008   0.219E+00    0.180E+01
DAV:   7    -0.462458027127E+03    0.29203E-03   -0.16420E-02 12208   0.111E+00    0.179E+01
DAV:   8    -0.462467298490E+03   -0.92714E-02   -0.41697E-03 12192   0.508E-01    0.183E+01
DAV:   9    -0.462355866269E+03    0.11143E+00   -0.57878E-02 11088   0.390E+00    0.183E+01
DAV:  10    -0.462279863377E+03    0.76003E-01   -0.86682E-02 12176   0.282E+00    0.214E+01
DAV:  11    -0.462277252741E+03    0.26106E-02   -0.14368E-02 12168   0.127E+00    0.224E+01
DAV:  12    -0.462279335522E+03   -0.20828E-02   -0.53253E-03 12120   0.842E-01    0.229E+01
DAV:  13    -0.462288010240E+03   -0.86747E-02   -0.41096E-03 10832   0.165E+00    0.214E+01
DAV:  14    -0.462285030142E+03    0.29801E-02   -0.12533E-03  9968   0.128E+00    0.225E+01
DAV:  15    -0.462284167929E+03    0.86221E-03   -0.66575E-04  9304   0.114E+00    0.217E+01
DAV:  16    -0.462297438132E+03   -0.13270E-01   -0.35402E-02 10600   0.593E+00    0.183E+01
DAV:  17    -0.462333991966E+03   -0.36554E-01   -0.75682E-02 11720   0.561E+00    0.134E+01
DAV:  18    -0.462345664909E+03   -0.11673E-01   -0.29514E-02 11920   0.140E+00    0.118E+01
DAV:  19    -0.462348030116E+03   -0.23652E-02   -0.29461E-03 12208   0.563E-01    0.115E+01
DAV:  20    -0.462351123703E+03   -0.30936E-02   -0.84364E-04 12168   0.286E-01    0.112E+01
DAV:  21    -0.462374856350E+03   -0.23733E-01   -0.16102E-02 10656   0.374E+00    0.628E+00
DAV:  22    -0.462384701737E+03   -0.98454E-02   -0.25420E-02 11328   0.399E+00    0.187E+00
DAV:  23    -0.462386013782E+03   -0.13120E-02   -0.83542E-03 11704   0.672E-01    0.148E+00
DAV:  24    -0.462386226634E+03   -0.21285E-03   -0.85069E-04 12208   0.230E-01    0.131E+00
DAV:  25    -0.462386361612E+03   -0.13498E-03   -0.62553E-05  7104   0.196E-01    0.108E+00
DAV:  26    -0.462386355660E+03    0.59518E-05   -0.85750E-04 10584   0.644E-01    0.426E-01
DAV:  27    -0.462386308040E+03    0.47620E-04   -0.15542E-04  7840   0.235E-01    0.301E-01
DAV:  28    -0.462386268405E+03    0.39635E-04   -0.23016E-04  8464   0.152E-01    0.219E-01
DAV:  29    -0.462386263724E+03    0.46809E-05   -0.43439E-05  4936   0.754E-02
   1 F= -.46238626E+03 E0= -.46238626E+03  d E =-.827717E-11
  in kB      49.68508    49.26699    49.01012     0.00000    -0.00000     0.04226
  external pressure =       49.32 kB  Pullay stress =        0.00 kB

S223 at 5 GPa, as DFT relaxed it:
P1; a 5.981, b 6.491, c 12.550, α 76.5, β 86.0, γ 89.3
In 0.903 0.392 0.407
In 0.377 0.483 0.543
In 0.932 0.202 0.163
In 0.460 0.120 0.021
Te 0.439 0.698 0.806
Cl 0.778 0.900 0.099
Cl 0.642 0.294 0.844
Cl 0.569 0.609 0.354
Cl 0.099 0.504 0.222
Cl 0.271 0.995 0.214
Cl 0.281 0.794 0.989
Cl 0.112 0.326 0.970
Cl 0.230 0.176 0.478
Cl 0.610 0.752 0.613
Cl 0.788 0.815 0.840
Cl 0.069 0.711 0.452
Cl 0.733 0.089 0.349
Cl 0.715 0.257 0.594
Cl 0.131 0.486 0.707
Cl 0.261 0.020 0.739
Cl 0.607 0.421 0.097
In has 6 Cl at 2.44–2.58 Å; Te has 4 Cl at 2.33–2.64 Å.

VASP's OSZICAR for S223 at 5 GPa, and the stress from its OUTCAR, to which the script adds a correction for the finite basis (the Pulay stress):
       N       E                     dE             d eps       ncg     rms          rms(c)
DAV:   1    -0.231200049576E+03   -0.23120E+03   -0.45975E+00  7936   0.185E+01    0.409E+00
DAV:   2    -0.231215576538E+03   -0.15527E-01   -0.37023E-01  8960   0.718E+00    0.401E+00
DAV:   3    -0.231221782959E+03   -0.62064E-02   -0.55515E-02  8952   0.202E+00    0.336E+00
DAV:   4    -0.231227001900E+03   -0.52189E-02   -0.29169E-02  8112   0.238E+00    0.466E-01
DAV:   5    -0.231227220564E+03   -0.21866E-03   -0.63226E-03  8960   0.157E+00    0.193E-01
DAV:   6    -0.231227301429E+03   -0.80865E-04   -0.10521E-03  8960   0.324E-01    0.213E-01
DAV:   7    -0.231227301706E+03   -0.27730E-06   -0.12895E-04  7160   0.229E-01    0.138E-01
DAV:   8    -0.231227308755E+03   -0.70485E-05   -0.10880E-04  7096   0.101E-01    0.532E-02
DAV:   9    -0.231227306557E+03    0.21976E-05   -0.95086E-06  4208   0.855E-02
   1 F= -.23122731E+03 E0= -.23122731E+03  d E =-.191100E-21
  in kB      49.12305    48.96634    49.21223    -0.04380    -0.17922    -0.24886
  external pressure =       49.10 kB  Pullay stress =        0.00 kB

S214 at 5 GPa, as DFT relaxed it:
P1; a 5.916, b 6.478, c 13.836, α 81.1, β 84.9, γ 65.3
In 0.544 0.027 0.095
In 0.020 0.159 0.953
In 0.971 0.396 0.704
In 0.957 0.947 0.576
Te 0.053 0.790 0.308
Cl 0.680 0.729 0.603
Cl 0.722 0.131 0.427
Cl 0.254 0.377 0.991
Cl 0.344 0.800 0.042
Cl 0.431 0.522 0.260
Cl 0.901 0.674 0.162
Cl 0.327 0.080 0.254
Cl 0.797 0.243 0.117
Cl 0.200 0.194 0.562
Cl 0.718 0.511 0.859
Cl 0.187 0.651 0.717
Cl 0.685 0.201 0.690
Cl 0.275 0.055 0.802
Cl 0.292 0.707 0.463
Cl 0.793 0.934 0.930
Cl 0.888 0.543 0.387
In has 6 Cl at 2.43–2.61 Å; Te has 4 Cl at 2.30–2.61 Å.

VASP's OSZICAR for S214 at 5 GPa, and the stress from its OUTCAR, to which the script adds a correction for the finite basis (the Pulay stress):
       N       E                     dE             d eps       ncg     rms          rms(c)
DAV:   1    -0.231196040182E+03   -0.23120E+03   -0.56518E+00  7808   0.171E+01    0.405E+00
DAV:   2    -0.231221633303E+03   -0.25593E-01   -0.45026E-01  8960   0.115E+01    0.410E+00
DAV:   3    -0.231226886918E+03   -0.52536E-02   -0.50531E-02  8960   0.209E+00    0.355E+00
DAV:   4    -0.231231850878E+03   -0.49640E-02   -0.23314E-02  8568   0.341E+00    0.816E-01
DAV:   5    -0.231232417595E+03   -0.56672E-03   -0.76227E-03  8960   0.123E+00    0.361E-01
DAV:   6    -0.231232332298E+03    0.85297E-04   -0.17661E-03  8960   0.774E-01    0.163E-01
DAV:   7    -0.231232333086E+03   -0.78780E-06   -0.47794E-04  8528   0.310E-01    0.116E-01
DAV:   8    -0.231232341088E+03   -0.80021E-05   -0.10639E-04  5240   0.403E-01    0.285E-02
DAV:   9    -0.231232357951E+03   -0.16863E-04   -0.20319E-04  7416   0.138E-01    0.323E-02
DAV:  10    -0.231232356894E+03    0.10569E-05   -0.10788E-05  4328   0.511E-02
   1 F= -.23123236E+03 E0= -.23123236E+03  d E =-.422747E-14
  in kB      49.17713    49.27582    48.99696    -0.07887    -0.06300     0.04504
  external pressure =       49.15 kB  Pullay stress =        0.00 kB

S8 at 5 GPa, as DFT relaxed it:
C2; a 32.276, b 10.339, c 6.117, α 90.0, β 94.7, γ 90.0
In 4c 0.837 0.519 0.462
In 4c 0.837 0.355 0.958
In 4c 0.835 0.018 0.949
In 4c 0.837 0.854 0.451
Te 2b 0.000 0.229 0.500
Te 2a 0.000 0.973 0.000
Cl 4c 0.881 0.352 0.309
Cl 4c 0.882 0.525 0.818
Cl 4c 0.616 0.184 0.678
Cl 4c 0.881 0.022 0.297
Cl 4c 0.879 0.845 0.810
Cl 4c 0.961 0.388 0.659
Cl 4c 0.539 0.313 0.843
Cl 4c 0.544 0.499 0.359
Cl 4c 0.957 0.204 0.140
Cl 4c 0.709 0.521 0.403
Cl 4c 0.708 0.024 0.894
Cl 4c 0.791 0.187 0.105
Cl 4c 0.792 0.352 0.606
Cl 4c 0.879 0.186 0.793
Cl 4c 0.791 0.848 0.102
Cl 4c 0.791 0.686 0.602
In has 6 Cl at 2.47–2.52 Å; Te has 4 Cl at 2.33–2.52 Å.

VASP's OSZICAR for S8 at 5 GPa, and the stress from its OUTCAR, to which the script adds a correction for the finite basis (the Pulay stress):
       N       E                     dE             d eps       ncg     rms          rms(c)
DAV:   1    -0.462480450891E+03   -0.46248E+03   -0.79777E+00 11224   0.184E+01    0.636E+00
DAV:   2    -0.462496421963E+03   -0.15971E-01   -0.49343E-01 12112   0.730E+00    0.693E+00
DAV:   3    -0.462500894783E+03   -0.44728E-02   -0.42771E-02 12200   0.132E+00    0.754E+00
DAV:   4    -0.462508510466E+03   -0.76157E-02   -0.71596E-02 11120   0.375E+00    0.248E+00
DAV:   5    -0.462509258851E+03   -0.74839E-03   -0.27528E-02 11408   0.215E+00    0.197E+00
DAV:   6    -0.462509186296E+03    0.72556E-04   -0.26635E-03 12200   0.455E-01    0.197E+00
DAV:   7    -0.462509558841E+03   -0.37255E-03   -0.28071E-04  9288   0.440E-01    0.208E+00
DAV:   8    -0.462507140571E+03    0.24183E-02   -0.11916E-02 10312   0.412E+00    0.118E+00
DAV:   9    -0.462507391351E+03   -0.25078E-03   -0.72360E-03 11656   0.683E-01    0.117E+00
DAV:  10    -0.462507346048E+03    0.45303E-04   -0.82308E-04 11920   0.227E-01    0.115E+00
DAV:  11    -0.462507300607E+03    0.45442E-04   -0.26857E-05  5368   0.926E-02    0.114E+00
DAV:  12    -0.462506504527E+03    0.79608E-03   -0.25621E-03 10384   0.188E+00    0.745E-01
DAV:  13    -0.462506727198E+03   -0.22267E-03   -0.18463E-03 12160   0.422E-01    0.549E-01
DAV:  14    -0.462506718230E+03    0.89680E-05   -0.48906E-05  5912   0.127E-01
   1 F= -.46250672E+03 E0= -.46250672E+03  d E =-.187959E-20
  in kB      50.22066    49.76936    49.77174     0.00000     0.00000     0.09982
  external pressure =       49.92 kB  Pullay stress =        0.00 kB

TeCl4 at 5 GPa, as DFT relaxed it:
P21/c; a 7.989, b 6.473, c 11.215, α 90.0, β 127.6, γ 90.0
Te 4e 0.630 0.578 0.705
Cl 4e 0.466 0.726 0.936
Cl 4e 0.924 0.944 0.212
Cl 4e 0.777 0.893 0.852
Cl 4e 0.783 0.374 0.923
Te has 5 Cl at 2.31–2.76 Å.

VASP's OSZICAR for TeCl4 at 5 GPa, and the stress from its OUTCAR, to which the script adds a correction for the finite basis (the Pulay stress):
       N       E                     dE             d eps       ncg     rms          rms(c)
DAV:   1    -0.207468149955E+03   -0.20747E+03   -0.33330E+00  2958   0.896E+00    0.377E+00
DAV:   2    -0.207138288945E+03    0.32986E+00   -0.82883E-01  3000   0.349E+00    0.920E+00
DAV:   3    -0.207154628158E+03   -0.16339E-01   -0.89723E-02  3222   0.969E-01    0.801E+00
DAV:   4    -0.207151476485E+03    0.31517E-02   -0.13330E-02  3376   0.397E-01    0.661E+00
DAV:   5    -0.207145366813E+03    0.61097E-02   -0.26722E-02  3072   0.497E-01    0.414E+00
DAV:   6    -0.207142110360E+03    0.32565E-02   -0.44144E-03  3240   0.197E-01    0.338E+00
DAV:   7    -0.207140090292E+03    0.20201E-02   -0.12223E-03  3236   0.106E-01    0.319E+00
DAV:   8    -0.207137773274E+03    0.23170E-02   -0.20336E-03  3744   0.141E-01    0.246E+00
DAV:   9    -0.207136665440E+03    0.11078E-02   -0.14717E-03  3512   0.115E-01    0.190E+00
DAV:  10    -0.207136454362E+03    0.21108E-03   -0.29608E-04  3360   0.529E-02    0.148E+00
DAV:  11    -0.207136358726E+03    0.95635E-04   -0.43637E-05  3160   0.223E-02    0.126E+00
DAV:  12    -0.207136122068E+03    0.23666E-03   -0.28294E-04  3280   0.591E-02    0.655E-01
DAV:  13    -0.207136023930E+03    0.98137E-04   -0.25517E-04  3400   0.461E-02    0.426E-01
DAV:  14    -0.207136002614E+03    0.21316E-04   -0.34913E-05  2810   0.196E-02    0.330E-01
DAV:  15    -0.207135993600E+03    0.90143E-05   -0.79896E-06  1680   0.933E-03    0.302E-01
DAV:  16    -0.207135966814E+03    0.26787E-04   -0.93315E-05  3020   0.324E-02    0.793E-02
DAV:  17    -0.207135969255E+03   -0.24413E-05   -0.54432E-05  3152   0.211E-02
   1 F= -.20713597E+03 E0= -.20713597E+03  d E =-.115107E-18
  in kB      49.72139    49.76720    49.80114     0.00000     0.00000    -0.04345
  external pressure =       49.76 kB  Pullay stress =        0.00 kB

InCl3 at 5 GPa, as DFT relaxed it:
R-3; a 6.128, b 6.128, c 16.389, α 90.0, β 90.0, γ 120.0
In 6c 0.000 0.000 0.834
Cl 18f 0.665 0.001 0.920
In has 6 Cl at 2.49–2.50 Å.

VASP's OSZICAR for InCl3 at 5 GPa, and the stress from its OUTCAR, to which the script adds a correction for the finite basis (the Pulay stress):
       N       E                     dE             d eps       ncg     rms          rms(c)
DAV:   1    -0.900436772604E+02   -0.90044E+02   -0.22969E+00  7022   0.230E+01    0.374E+00
DAV:   2    -0.900460077085E+02   -0.23304E-02   -0.20169E-01  7974   0.707E+00    0.257E+00
DAV:   3    -0.900503252418E+02   -0.43175E-02   -0.36726E-02  7908   0.415E+00    0.767E-01
DAV:   4    -0.900510077444E+02   -0.68250E-03   -0.91620E-03  7677   0.968E-01    0.336E-01
DAV:   5    -0.900509408451E+02    0.66899E-04   -0.67690E-04  7972   0.290E-01    0.129E-01
DAV:   6    -0.900509635325E+02   -0.22687E-04   -0.92748E-05  6878   0.171E-01    0.758E-02
DAV:   7    -0.900509563013E+02    0.72312E-05   -0.62481E-06  4172   0.113E-01    0.244E-02
DAV:   8    -0.900509587389E+02   -0.24376E-05   -0.13078E-06  3733   0.490E-02    0.264E-03
DAV:   9    -0.900509590986E+02   -0.35969E-06   -0.96714E-07  3748   0.350E-02
   1 F= -.90050959E+02 E0= -.90050959E+02  d E =-.650451E-22
  in kB      49.27118    49.27118    49.13587    -0.00000     0.00000    -0.00000
  external pressure =       49.23 kB  Pullay stress =        0.00 kB
